# Ordering by a cluster expansion and Monte Carlo: DyZnBi2Cl11

DFT here is VASP in r²SCAN+rVV10.

## The cells

The lattice of DyZnBi2Cl11 (F3), in its primitive cell (Å, degrees and fractional coordinates), with the shared sites' fillings Dy 0.333, Bi 0.667
P1; a 6.270, b 11.175, c 17.952, α 75.2, β 84.5, γ 77.4
Dy/Bi 0.184 0.840 0.945
Dy/Bi 0.047 0.086 0.677
Zn 0.900 0.344 0.502
Dy/Bi 0.574 0.198 0.267
Cl 0.182 0.339 0.214
Cl 0.939 0.868 0.692
Cl 0.419 0.117 0.394
Cl 0.609 0.721 0.952
Cl 0.361 0.932 0.797
Cl 0.656 0.468 0.109
Cl 0.845 0.991 0.862
Cl 0.398 0.980 0.609
Cl 0.909 0.134 0.532
Cl 0.597 0.413 0.302
Cl 0.145 0.586 0.046
Dy/Bi 0.526 0.490 0.969
Dy/Bi 0.368 0.746 0.719
Zn 0.054 0.661 0.404
Dy/Bi 0.953 0.912 0.191
Cl 0.698 0.760 0.394
Cl 0.264 0.540 0.697
Cl 0.529 0.996 0.211
Cl 0.943 0.386 0.953
Cl 0.714 0.595 0.797
Cl 0.990 0.140 0.107
Cl 0.179 0.658 0.861
Cl 0.692 0.671 0.606
Cl 0.164 0.733 0.499
Cl 0.964 0.036 0.302
Cl 0.479 0.254 0.040
Dy/Bi 0.848 0.159 0.962
Dy/Bi 0.697 0.404 0.724
Zn 0.528 0.658 0.501
Dy/Bi 0.294 0.562 0.191
Cl 0.866 0.669 0.210
Cl 0.604 0.203 0.695
Cl 0.082 0.453 0.403
Cl 0.279 0.053 0.953
Cl 0.036 0.254 0.796
Cl 0.325 0.805 0.109
Cl 0.506 0.329 0.858
Cl 0.066 0.349 0.610
Cl 0.548 0.447 0.511
Cl 0.270 0.728 0.299
Cl 0.814 0.919 0.047

The last line of VASP's OSZICAR on the fine mesh, in eV for the primitive cell
F3-1, 45 atoms: 1 F= -.73024349E+03 E0= -.73024349E+03  d E =-.495529E-53
O2, 45 atoms: 1 F= -.73024069E+03 E0= -.73024069E+03  d E =-.105952E-30
O3, 45 atoms: 1 F= -.73022704E+03 E0= -.73022704E+03  d E =-.920432E-42
O4, 45 atoms: 1 F= -.73019730E+03 E0= -.73019730E+03  d E =-.116704E-57
F3-4, 45 atoms: 1 F= -.73018897E+03 E0= -.73018897E+03  d E =-.183784E-23
F3-18, 45 atoms: 1 F= -.73017908E+03 E0= -.73017908E+03  d E =-.802138E-46
O7, 45 atoms: 1 F= -.73017852E+03 E0= -.73017852E+03  d E =-.373253E-41
O8, 45 atoms: 1 F= -.73013026E+03 E0= -.73013026E+03  d E =-.161701E-58
O9, 45 atoms: 1 F= -.73012959E+03 E0= -.73012959E+03  d E =-.999606E-22
O10, 45 atoms: 1 F= -.73009050E+03 E0= -.73009050E+03  d E =-.197972E-29
O11, 45 atoms: 1 F= -.73008196E+03 E0= -.73008196E+03  d E =-.452194E-50
O12, 45 atoms: 1 F= -.73005222E+03 E0= -.73005222E+03  d E =-.240923E-42
O13, 45 atoms: 1 F= -.73004074E+03 E0= -.73004074E+03  d E =-.112502E-27
O14, 45 atoms: 1 F= -.73001667E+03 E0= -.73001667E+03  d E =-.920108E-56
O15, 45 atoms: 1 F= -.73001353E+03 E0= -.73001353E+03  d E =-.525405E-57
F3-36, 45 atoms: 1 F= -.72997305E+03 E0= -.72997305E+03  d E =-.972734E-74
O17, 45 atoms: 1 F= -.72997239E+03 E0= -.72997239E+03  d E =-.309411E-44

Orderings in DFT, in meV per atom from the lowest. Those without an earlier name are named O with their rank
| Ordering | Atoms | Space group | Volume (Å³/atom) | Gap in r²SCAN+rVV10 (eV) | DFT | Predicted with it left out |
| --- | --- | --- | --- | --- | --- | --- |
| F3-1 | 45 | P1 | 26.25 | 3.676 | 0.00 | 0.24 |
| O2 | 45 | P1 | 26.23 | 3.623 | 0.06 | 0.32 |
| O3 | 45 | P1 | 26.35 | 3.611 | 0.37 | 0.27 |
| O4 | 45 | P1 | 26.31 | 3.701 | 1.03 | 1.03 |
| F3-4 | 45 | P1 | 26.26 | 3.599 | 1.21 | 1.50 |
| F3-18 | 45 | P1 | 26.29 | 3.728 | 1.43 | 1.28 |
| O7 | 45 | P1 | 26.32 | 3.590 | 1.44 | 1.13 |
| O8 | 45 | P1 | 26.32 | 3.582 | 2.52 | 2.36 |
| O9 | 45 | P1 | 26.17 | 3.639 | 2.53 | 2.65 |
| O10 | 45 | P1 | 26.13 | 3.462 | 3.40 | 2.98 |
| O11 | 45 | P1 | 26.21 | 3.608 | 3.59 | 3.98 |
| O12 | 45 | P1 | 26.17 | 3.414 | 4.25 | 4.55 |
| O13 | 45 | P1 | 26.38 | 3.609 | 4.51 | 4.82 |
| O14 | 45 | P1 | 26.23 | 3.551 | 5.04 | 5.51 |
| O15 | 45 | P1 | 26.23 | 3.643 | 5.11 | 4.31 |
| F3-36 | 45 | P1 | 26.27 | 3.608 | 6.01 | 6.24 |
| O17 | 45 | P1 | 26.13 | 3.614 | 6.02 | 5.43 |

## The lowest new orderings as DFT relaxed them

## Every temperature

Canonical Monte Carlo (mchammer), cooling 16 boxes of 12×6×4 cells with 2592 shared sites, for about 40 kept sweeps at each temperature. Energies are from the lowest ordering in DFT, and ± is the standard error over the boxes. Vibrations are left out. The random limit has 7.77 meV per atom (± 0.27 over refits, in its height over the lowest ordering's fitted energy), and an entropy of 0.1273 k per atom, from which the rest is integrated. Its error grows on cooling, and can take it below zero
| T (K) | Energy (meV/atom) | Heat capacity (k per shared site) | Entropy (k/atom) | Free energy (meV/atom) |
| --- | --- | --- | --- | --- |
| 40000 | 7.61 ± 0.02 | 0.000 ± 0.000 | 0.1273 | −431.12 |
| 16000 | 7.21 ± 0.02 | 0.002 ± 0.000 | 0.1271 | −168.00 |
| 9000 | 6.71 ± 0.02 | 0.007 ± 0.001 | 0.1266 | −91.45 |
| 6000 | 6.19 ± 0.01 | 0.014 ± 0.002 | 0.1257 | −58.82 |
| 4000 | 5.55 ± 0.01 | 0.024 ± 0.002 | 0.1242 | −37.26 |
| 3000 | 4.97 ± 0.01 | 0.040 ± 0.002 | 0.1222 | −26.63 |
| 2400 | 4.49 ± 0.01 | 0.045 ± 0.003 | 0.1202 | −20.36 |
| 2000 | 4.13 ± 0.01 | 0.061 ± 0.006 | 0.1182 | −16.25 |
| 1700 | 3.79 ± 0.01 | 0.064 ± 0.004 | 0.1161 | −13.21 |
| 1450 | 3.47 ± 0.01 | 0.076 ± 0.005 | 0.1137 | −10.74 |
| 1200 | 3.08 ± 0.01 | 0.090 ± 0.008 | 0.1103 | −8.32 |
| 1050 | 2.84 ± 0.01 | 0.106 ± 0.006 | 0.1078 | −6.91 |
| 900 | 2.52 ± 0.01 | 0.133 ± 0.012 | 0.1039 | −5.54 |
| 780 | 2.23 ± 0.01 | 0.148 ± 0.013 | 0.0999 | −4.49 |
| 680 | 1.94 ± 0.00 | 0.163 ± 0.009 | 0.0953 | −3.64 |
| 600 | 1.68 ± 0.00 | 0.202 ± 0.009 | 0.0905 | −3.00 |
| 568 | 1.56 ± 0.00 | 0.204 ± 0.007 | 0.0881 | −2.76 |
| 545 | 1.48 ± 0.00 | 0.207 ± 0.006 | 0.0865 | −2.58 |
| 520 | 1.39 ± 0.00 | 0.222 ± 0.009 | 0.0845 | −2.40 |
| 499 | 1.30 ± 0.00 | 0.222 ± 0.008 | 0.0826 | −2.25 |
| 477 | 1.22 ± 0.00 | 0.220 ± 0.006 | 0.0807 | −2.09 |
| 450 | 1.12 ± 0.00 | 0.207 ± 0.005 | 0.0780 | −1.91 |
| 431 | 1.05 ± 0.00 | 0.224 ± 0.006 | 0.0762 | −1.78 |
| 409 | 0.97 ± 0.00 | 0.205 ± 0.010 | 0.0739 | −1.64 |
| 390 | 0.89 ± 0.00 | 0.223 ± 0.010 | 0.0717 | −1.52 |
| 363 | 0.80 ± 0.00 | 0.192 ± 0.007 | 0.0688 | −1.36 |
| 340 | 0.71 ± 0.00 | 0.185 ± 0.010 | 0.0660 | −1.22 |
| 300 | 0.58 ± 0.00 | 0.158 ± 0.011 | 0.0613 | −1.00 |
| 260 | 0.47 ± 0.00 | 0.150 ± 0.011 | 0.0566 | −0.80 |
| 225 | 0.39 ± 0.00 | 0.114 ± 0.006 | 0.0525 | −0.63 |
| 195 | 0.32 ± 0.00 | 0.119 ± 0.007 | 0.0491 | −0.50 |
| 170 | 0.27 ± 0.00 | 0.090 ± 0.005 | 0.0459 | −0.40 |
| 145 | 0.23 ± 0.00 | 0.096 ± 0.007 | 0.0427 | −0.30 |
| 125 | 0.20 ± 0.00 | 0.080 ± 0.007 | 0.0397 | −0.23 |
| 105 | 0.16 ± 0.00 | 0.108 ± 0.010 | 0.0359 | −0.17 |
| 90 | 0.13 ± 0.00 | 0.098 ± 0.007 | 0.0320 | −0.12 |
| 75 | 0.09 ± 0.00 | 0.106 ± 0.010 | 0.0268 | −0.08 |
| 62 | 0.05 ± 0.00 | 0.089 ± 0.012 | 0.0209 | −0.06 |
| 50 | 0.03 ± 0.00 | 0.084 ± 0.014 | 0.0156 | −0.04 |
| 40 | 0.01 ± 0.00 | 0.046 ± 0.009 | 0.0118 | −0.03 |

Order of Dy/Bi in those boxes. α is the Warren–Cowley parameter of a shell, with its number of neighbours: negative where unlike neighbours are commoner than by chance. The strongest wave's share of the occupations' variance, and the correlation beyond a quarter of the box along each axis (a root mean square), are near 0 without long-range order. Both leave out the order that comes from each element's preference for kinds of site, which the next table has, so they are also 0 in a crystal that is fully ordered in that way
| T (K) | α at 3.93 Å (2) | α at 4.40 Å (0.889) | α at 4.72 Å (0.889) | α at 4.94 Å (0.222) | α at 5.37 Å (0.222) | Strongest wave | Far along a | Far along b | Far along c |
| --- | --- | --- | --- | --- | --- | --- | --- | --- | --- |
| 40000 | −0.001 | −0.002 | −0.001 | 0.009 | −0.011 | 0.015 | 0.02 | 0.02 | 0.02 |
| 16000 | −0.001 | −0.016 | −0.009 | 0.001 | −0.018 | 0.014 | 0.02 | 0.02 | 0.02 |
| 9000 | −0.011 | −0.032 | −0.019 | −0.012 | −0.026 | 0.015 | 0.02 | 0.02 | 0.02 |
| 6000 | −0.015 | −0.042 | −0.028 | −0.016 | −0.039 | 0.014 | 0.02 | 0.02 | 0.02 |
| 4000 | −0.022 | −0.067 | −0.035 | −0.024 | −0.056 | 0.015 | 0.02 | 0.02 | 0.02 |
| 3000 | −0.030 | −0.085 | −0.035 | −0.031 | −0.077 | 0.014 | 0.02 | 0.02 | 0.02 |
| 2400 | −0.038 | −0.097 | −0.038 | −0.043 | −0.095 | 0.014 | 0.02 | 0.02 | 0.02 |
| 2000 | −0.039 | −0.104 | −0.041 | −0.067 | −0.122 | 0.014 | 0.02 | 0.02 | 0.02 |
| 1700 | −0.054 | −0.113 | −0.036 | −0.063 | −0.126 | 0.014 | 0.02 | 0.02 | 0.02 |
| 1450 | −0.056 | −0.143 | −0.032 | −0.077 | −0.168 | 0.014 | 0.02 | 0.02 | 0.02 |
| 1200 | −0.074 | −0.164 | −0.026 | −0.103 | −0.211 | 0.014 | 0.02 | 0.02 | 0.02 |
| 1050 | −0.079 | −0.177 | −0.021 | −0.132 | −0.248 | 0.013 | 0.02 | 0.02 | 0.02 |
| 900 | −0.092 | −0.200 | −0.015 | −0.170 | −0.293 | 0.013 | 0.02 | 0.02 | 0.02 |
| 780 | −0.107 | −0.223 | −0.011 | −0.208 | −0.363 | 0.012 | 0.02 | 0.02 | 0.02 |
| 680 | −0.120 | −0.263 | 0.001 | −0.252 | −0.448 | 0.012 | 0.02 | 0.02 | 0.02 |
| 600 | −0.134 | −0.288 | 0.004 | −0.298 | −0.511 | 0.012 | 0.02 | 0.02 | 0.02 |
| 568 | −0.140 | −0.307 | 0.004 | −0.322 | −0.548 | 0.012 | 0.02 | 0.02 | 0.02 |
| 545 | −0.144 | −0.317 | 0.006 | −0.335 | −0.578 | 0.011 | 0.02 | 0.02 | 0.02 |
| 520 | −0.150 | −0.332 | 0.007 | −0.352 | −0.608 | 0.011 | 0.02 | 0.02 | 0.02 |
| 499 | −0.154 | −0.343 | 0.007 | −0.366 | −0.633 | 0.011 | 0.02 | 0.02 | 0.02 |
| 477 | −0.157 | −0.359 | 0.009 | −0.382 | −0.666 | 0.011 | 0.02 | 0.02 | 0.02 |
| 450 | −0.163 | −0.378 | 0.010 | −0.400 | −0.701 | 0.011 | 0.02 | 0.02 | 0.02 |
| 431 | −0.165 | −0.392 | 0.009 | −0.415 | −0.730 | 0.011 | 0.02 | 0.02 | 0.02 |
| 409 | −0.171 | −0.409 | 0.011 | −0.422 | −0.760 | 0.010 | 0.02 | 0.02 | 0.02 |
| 390 | −0.173 | −0.424 | 0.010 | −0.436 | −0.791 | 0.010 | 0.01 | 0.02 | 0.02 |
| 363 | −0.178 | −0.445 | 0.009 | −0.450 | −0.833 | 0.010 | 0.02 | 0.02 | 0.02 |
| 340 | −0.181 | −0.467 | 0.010 | −0.464 | −0.874 | 0.010 | 0.01 | 0.01 | 0.01 |
| 300 | −0.183 | −0.508 | 0.009 | −0.488 | −0.944 | 0.009 | 0.01 | 0.01 | 0.01 |
| 260 | −0.185 | −0.548 | 0.003 | −0.498 | −1.006 | 0.009 | 0.01 | 0.01 | 0.01 |
| 225 | −0.183 | −0.587 | 0.014 | −0.494 | −1.072 | 0.009 | 0.01 | 0.01 | 0.01 |
| 195 | −0.181 | −0.611 | 0.011 | −0.503 | −1.117 | 0.009 | 0.01 | 0.01 | 0.01 |
| 170 | −0.179 | −0.628 | 0.017 | −0.494 | −1.157 | 0.009 | 0.01 | 0.01 | 0.01 |
| 145 | −0.176 | −0.649 | 0.029 | −0.488 | −1.195 | 0.010 | 0.01 | 0.01 | 0.01 |
| 125 | −0.178 | −0.652 | 0.041 | −0.471 | −1.214 | 0.012 | 0.01 | 0.01 | 0.01 |
| 105 | −0.178 | −0.644 | 0.058 | −0.460 | −1.231 | 0.014 | 0.02 | 0.02 | 0.02 |
| 90 | −0.183 | −0.641 | 0.082 | −0.432 | −1.241 | 0.017 | 0.03 | 0.02 | 0.02 |
| 75 | −0.189 | −0.628 | 0.110 | −0.400 | −1.247 | 0.027 | 0.06 | 0.02 | 0.02 |
| 62 | −0.198 | −0.621 | 0.138 | −0.359 | −1.248 | 0.038 | 0.10 | 0.03 | 0.03 |
| 50 | −0.205 | −0.616 | 0.162 | −0.326 | −1.250 | 0.057 | 0.15 | 0.04 | 0.04 |
| 40 | −0.213 | −0.617 | 0.171 | −0.293 | −1.250 | 0.063 | 0.17 | 0.04 | 0.05 |

The three sizes side by side, as 6×2×2 / 6×6×2 / 12×6×4 cells, with about 2667 / 397 / 40 kept sweeps at each temperature. A larger box whose energy stays above a smaller one's may have fallen out of equilibrium, and its entropy is then too high
| T (K) | Energy (meV/atom) | Heat capacity (k per shared site) | Strongest wave of Dy/Bi |
| --- | --- | --- | --- |
| 40000 | 7.60 / 7.60 / 7.61 | 0.00 / 0.00 / 0.00 | 0.13 / 0.05 / 0.01 |
| 16000 | 7.20 / 7.19 / 7.21 | 0.00 / 0.00 / 0.00 | 0.13 / 0.05 / 0.01 |
| 9000 | 6.71 / 6.70 / 6.71 | 0.01 / 0.01 / 0.01 | 0.13 / 0.05 / 0.01 |
| 6000 | 6.19 / 6.21 / 6.19 | 0.01 / 0.01 / 0.01 | 0.13 / 0.05 / 0.01 |
| 4000 | 5.52 / 5.52 / 5.55 | 0.03 / 0.03 / 0.02 | 0.12 / 0.05 / 0.01 |
| 3000 | 4.94 / 4.96 / 4.97 | 0.04 / 0.04 / 0.04 | 0.12 / 0.05 / 0.01 |
| 2400 | 4.48 / 4.50 / 4.49 | 0.05 / 0.05 / 0.05 | 0.12 / 0.05 / 0.01 |
| 2000 | 4.11 / 4.13 / 4.13 | 0.06 / 0.06 / 0.06 | 0.12 / 0.05 / 0.01 |
| 1700 | 3.78 / 3.80 / 3.79 | 0.07 / 0.07 / 0.06 | 0.12 / 0.05 / 0.01 |
| 1450 | 3.47 / 3.47 / 3.47 | 0.08 / 0.08 / 0.08 | 0.12 / 0.05 / 0.01 |
| 1200 | 3.09 / 3.08 / 3.08 | 0.10 / 0.09 / 0.09 | 0.11 / 0.05 / 0.01 |
| 1050 | 2.83 / 2.83 / 2.84 | 0.11 / 0.11 / 0.11 | 0.11 / 0.05 / 0.01 |
| 900 | 2.51 / 2.51 / 2.52 | 0.13 / 0.13 / 0.13 | 0.11 / 0.04 / 0.01 |
| 780 | 2.21 / 2.22 / 2.23 | 0.15 / 0.15 / 0.15 | 0.11 / 0.04 / 0.01 |
| 680 | 1.93 / 1.93 / 1.94 | 0.18 / 0.17 / 0.16 | 0.10 / 0.04 / 0.01 |
| 600 | 1.66 / 1.67 / 1.68 | 0.20 / 0.20 / 0.20 | 0.10 / 0.04 / 0.01 |
| 568 | 1.55 / 1.56 / 1.56 | 0.21 / 0.20 / 0.20 | 0.09 / 0.04 / 0.01 |
| 545 | 1.47 / 1.48 / 1.48 | 0.22 / 0.22 / 0.21 | 0.09 / 0.04 / 0.01 |
| 520 | 1.38 / 1.38 / 1.39 | 0.22 / 0.22 / 0.22 | 0.09 / 0.04 / 0.01 |
| 499 | 1.30 / 1.30 / 1.30 | 0.22 / 0.22 / 0.22 | 0.09 / 0.04 / 0.01 |
| 477 | 1.21 / 1.22 / 1.22 | 0.22 / 0.22 / 0.22 | 0.09 / 0.04 / 0.01 |
| 450 | 1.11 / 1.12 / 1.12 | 0.22 / 0.22 / 0.21 | 0.09 / 0.04 / 0.01 |
| 431 | 1.04 / 1.04 / 1.05 | 0.21 / 0.22 / 0.22 | 0.08 / 0.03 / 0.01 |
| 409 | 0.96 / 0.96 / 0.97 | 0.22 / 0.22 / 0.21 | 0.08 / 0.03 / 0.01 |
| 390 | 0.88 / 0.89 / 0.89 | 0.21 / 0.21 / 0.22 | 0.08 / 0.03 / 0.01 |
| 363 | 0.79 / 0.79 / 0.80 | 0.20 / 0.21 / 0.19 | 0.08 / 0.03 / 0.01 |
| 340 | 0.71 / 0.71 / 0.71 | 0.20 / 0.20 / 0.18 | 0.08 / 0.03 / 0.01 |
| 300 | 0.58 / 0.58 / 0.58 | 0.18 / 0.18 / 0.16 | 0.07 / 0.03 / 0.01 |
| 260 | 0.47 / 0.47 / 0.47 | 0.15 / 0.15 / 0.15 | 0.07 / 0.03 / 0.01 |
| 225 | 0.39 / 0.39 / 0.39 | 0.13 / 0.13 / 0.11 | 0.07 / 0.03 / 0.01 |
| 195 | 0.33 / 0.32 / 0.32 | 0.11 / 0.11 / 0.12 | 0.06 / 0.03 / 0.01 |
| 170 | 0.28 / 0.27 / 0.27 | 0.10 / 0.11 / 0.09 | 0.06 / 0.03 / 0.01 |
| 145 | 0.24 / 0.23 / 0.23 | 0.10 / 0.10 / 0.10 | 0.07 / 0.03 / 0.01 |
| 125 | 0.20 / 0.20 / 0.20 | 0.11 / 0.11 / 0.08 | 0.07 / 0.03 / 0.01 |
| 105 | 0.16 / 0.16 / 0.16 | 0.12 / 0.14 / 0.11 | 0.08 / 0.04 / 0.01 |
| 90 | 0.13 / 0.12 / 0.13 | 0.14 / 0.15 / 0.10 | 0.09 / 0.05 / 0.02 |
| 75 | 0.09 / 0.08 / 0.09 | 0.15 / 0.16 / 0.11 | 0.12 / 0.07 / 0.03 |
| 62 | 0.05 / 0.04 / 0.05 | 0.17 / 0.14 / 0.09 | 0.16 / 0.09 / 0.04 |
| 50 | 0.02 / 0.01 / 0.03 | 0.19 / 0.06 / 0.08 | 0.21 / 0.10 / 0.06 |
| 40 | −0.01 / 0.00 / 0.01 | 0.10 / 0.04 / 0.05 | 0.24 / 0.11 / 0.06 |
